# Carrier masses: Rb3Cu2SeBr3, polymorph S15

The nominal charges in Rb3Cu2SeBr3 are Rb +1, Cu +1, Se -2 and Br -1.

Band edges (VASP, r²SCAN without spin–orbit coupling; interpolated by BoltzTraP2)
| State | Share that it stands for at 300 K | k-points | Valence top (eV) | Conduction bottom (eV) | Gap (eV) | Fit's miss at held-out points (meV) |
| --- | --- | --- | --- | --- | --- | --- |
| S15 | 1.00 | 138 | 1.556 | 1.957 | 0.402 | 0.3 |

Effective masses at 300 K and a net doping of 10¹⁷ per cm³, in mₑ (BoltzTraP2; the conductivity mass is the harmonic mean of three perpendicular axes; k and [u v w], a lattice direction within 8°, refer to the cell that was run, which may be oblique and unlike the conventional one, and directions in round brackets are Cartesian in its frame; ± is the largest change with a tenth of the k-points left out)
| State | Carriers | Edge's character in the run that relaxed the cell | Edge at k | Valleys there, with spin | Band's width (eV) | Conductivity mass | Lightest | Heaviest | Density-of-states mass |
| --- | --- | --- | --- | --- | --- | --- | --- | --- | --- |
| S15 | holes | Cu d 62%, Se p 31% | (0.369, −0.367, 0) | 4 | 0.52 | 1.01 ± 0.01 | 0.36 along [1 1 0] | over 30 along [0 0 1] | 2.0 |
| S15 | electrons | Cu d 40%, Cu p 30%, Se p 16% | (0, 0, 0.5) | 2 | 1.27 | 0.503 ± 0.001 | 0.25 along (0.98, −0.21, 0.00) | over 30 along [0 0 1] | 0.58 |

The undoped crystal, with the gap for atoms at rest widened by 1.57 eV, as the dielectric-dependent hybrid of r²SCAN widens it
| State | T (K) | Gap (eV) | N_c (per cm³) | N_v (per cm³) | Carriers of each kind (per cm³) |
| --- | --- | --- | --- | --- | --- |
| S15 | 300 | 1.97 | 1.1×10¹⁹ | 7.0×10¹⁹ | 820 |
| S15 | 600 | 1.97 | 2.5×10¹⁹ | 1.3×10²⁰ | 3.1×10¹¹ |
| S15 | 900 | 1.97 | 4.1×10¹⁹ | 1.9×10²⁰ | 2.8×10¹⁴ |

The doped crystal at 300 K with one time between collisions (none for a conductivity mass over 3, and no Hall factor across an axis with such a mass)
| State | Carriers | Hall factor at 10¹⁷, for a field along the lightest, middle and heaviest axes |
| --- | --- | --- |
| S15 | electrons | none, none, 0.99 |

No mobility from the Boltzmann equation
For holes and electrons: It would need the static permittivity and the elastic constants of this cell from DFT.

Wall time and hardware
VASP, r²SCAN, the density and the bands at 138 k-points, with their fit; 36 atoms; 2717 s on 60 CPUs (AMD EPYC)
BoltzTraP2, four fits of the bands with their transport sums; 36 atoms; 9 s on 4 CPUs (AMD EPYC)
BoltzTraP2, one fit with the sums for the Hall factor; 36 atoms; 2 s on 16 CPUs (Intel Xeon @ 2.80GHz)
